# More states and competing phases in DFT: Ca2Sn5I2O6

DFT here is VASP in r²SCAN+rVV10.

SnO2, as DFT relaxed it:
P42/mnm; a 4.747, b 4.747, c 3.201, α 90.0, β 90.0, γ 90.0
Sn 2a 0.500 0.500 0.500
O 4f 0.194 0.806 0.500
Sn has 6 O at 2.05–2.06 Å.

The relaxation of SnO2 on the coarser k-mesh, printed by the script:
step  energy/eV  volume/Å³  force/(eV/Å)  pressure/GPa  cycles
   1  -83.33598     72.544         0.046        -0.988       8
   2  -83.33777      72.13        0.0026         0.104       9

VASP's OSZICAR for SnO2, on the final 7×5×5 k-mesh:
       N       E                     dE             d eps       ncg     rms          rms(c)
DAV:   1    -0.833416142094E+02   -0.83342E+02   -0.18759E+00  4016   0.265E+01    0.229E+00
DAV:   2    -0.833385748555E+02    0.30394E-02   -0.94882E-02  3664   0.938E+00    0.171E+00
DAV:   3    -0.833402067335E+02   -0.16319E-02   -0.10046E-02  3616   0.102E+00    0.632E-01
DAV:   4    -0.833404469166E+02   -0.24018E-03   -0.78779E-04  3856   0.850E-01    0.641E-02
DAV:   5    -0.833404718774E+02   -0.24961E-04   -0.13515E-04  3952   0.106E-01    0.181E-02
DAV:   6    -0.833404690413E+02    0.28361E-05   -0.40207E-06  3328   0.112E-01    0.559E-03
DAV:   7    -0.833404681973E+02    0.84399E-06   -0.52064E-07  2208   0.148E-02
   1 F= -.83340468E+02 E0= -.83340468E+02  d E =-.139592E-38

SnI2, as DFT relaxed it:
R-3m; a 4.483, b 4.483, c 63.393, α 90.0, β 90.0, γ 120.0
Sn 3a 0.000 0.000 0.000
Sn 6c 0.667 0.333 0.889
I 6c 0.333 0.667 0.748
I 6c 0.333 0.667 0.971
I 6c 0.000 0.000 0.807
Sn has 6 I at 3.19 Å.

The relaxation of SnI2 on the coarser k-mesh, printed by the script:
step   energy/eV  volume/Å³  force/(eV/Å)  pressure/GPa  cycles
   1  -223.67143    393.861        0.0564        -0.488      11
   2  -223.70069    386.023        0.0596        -0.346      12
   3  -223.73061    374.041        0.0228        -0.148      11
   4  -223.73421    367.786        0.0065         0.004      10

VASP's OSZICAR for SnI2, on the final 6×6×1 k-mesh:
       N       E                     dE             d eps       ncg     rms          rms(c)
DAV:   1    -0.223714698653E+03   -0.22371E+03   -0.23423E+00  2456   0.119E+01    0.320E+00
DAV:   2    -0.223726838725E+03   -0.12140E-01   -0.17457E-01  2416   0.331E+00    0.194E+00
DAV:   3    -0.223737992570E+03   -0.11154E-01   -0.64659E-02  2608   0.148E+00    0.259E-01
DAV:   4    -0.223738354250E+03   -0.36168E-03   -0.46796E-03  2424   0.498E-01    0.185E-01
DAV:   5    -0.223738284881E+03    0.69369E-04   -0.46919E-04  2584   0.150E-01    0.146E-01
DAV:   6    -0.223738058197E+03    0.22668E-03   -0.24108E-04  1960   0.144E-01    0.611E-02
DAV:   7    -0.223737845391E+03    0.21281E-03   -0.13773E-04  2128   0.609E-02    0.143E-02
DAV:   8    -0.223737838400E+03    0.69906E-05   -0.12248E-06  1080   0.315E-02    0.772E-03
DAV:   9    -0.223737810631E+03    0.27769E-04   -0.42883E-06  1144   0.199E-02    0.178E-03
DAV:  10    -0.223737809619E+03    0.10125E-05   -0.12759E-06  1040   0.371E-02
   1 F= -.22373781E+03 E0= -.22373781E+03  d E =-.118167E-18

CaSn3I8, as DFT relaxed it:
R-3m; a 8.996, b 8.996, c 21.119, α 90.0, β 90.0, γ 120.0
Ca 3a 0.000 0.000 0.000
Sn 9e 0.833 0.167 0.667
I 6c 0.667 0.333 0.088
I 18h 0.005 0.503 0.753
Ca has 6 I at 3.13 Å; Sn has 6 I at 3.19 Å.

The relaxation of CaSn3I8 on the coarser k-mesh, printed by the script:
step   energy/eV  volume/Å³  force/(eV/Å)  pressure/GPa  cycles
   1  -289.55824    527.599        0.0157        -0.481       8
   2  -289.59715    517.083        0.0105        -0.398      10
   3  -289.63266    504.841        0.0078        -0.242      10
   4  -289.64473    493.428        0.0108         -0.02      12

VASP's OSZICAR for CaSn3I8, on the final 3×3×4 k-mesh:
       N       E                     dE             d eps       ncg     rms          rms(c)
DAV:   1    -0.289629568356E+03   -0.28963E+03   -0.29818E+00  4960   0.147E+01    0.341E+00
DAV:   2    -0.289635570619E+03   -0.60023E-02   -0.25555E-01  5320   0.463E+00    0.215E+00
DAV:   3    -0.289645009121E+03   -0.94385E-02   -0.73487E-02  5152   0.152E+00    0.678E-01
DAV:   4    -0.289646264540E+03   -0.12554E-02   -0.90360E-03  5128   0.639E-01    0.311E-01
DAV:   5    -0.289646166399E+03    0.98141E-04   -0.91668E-04  5024   0.230E-01    0.190E-01
DAV:   6    -0.289645991115E+03    0.17528E-03   -0.15798E-04  5096   0.130E-01    0.753E-02
DAV:   7    -0.289645778227E+03    0.21289E-03   -0.12393E-04  4144   0.609E-02    0.249E-02
DAV:   8    -0.289645783495E+03   -0.52685E-05   -0.28484E-06  2456   0.335E-02    0.169E-02
DAV:   9    -0.289645726064E+03    0.57432E-04   -0.44636E-06  2504   0.305E-02    0.641E-03
DAV:  10    -0.289645716945E+03    0.91186E-05   -0.17341E-06  2208   0.353E-02    0.346E-03
DAV:  11    -0.289645718860E+03   -0.19148E-05   -0.11561E-06  2088   0.248E-02
   1 F= -.28964572E+03 E0= -.28964572E+03  d E =-.265163E-31

CaSn2I6, as DFT relaxed it:
C2/m; a 16.139, b 4.484, c 10.503, α 90.0, β 103.0, γ 90.0
Ca 2c 0.000 0.000 0.500
Sn 4i 0.667 0.000 0.834
I 4i 0.810 0.500 0.856
I 4i 0.976 0.000 0.196
I 4i 0.639 0.000 0.524
Ca has 6 I at 3.13–3.14 Å; Sn has 6 I at 3.18–3.20 Å.

The relaxation of CaSn2I6 on the coarser k-mesh, printed by the script:
step   energy/eV  volume/Å³  force/(eV/Å)  pressure/GPa  cycles
   1  -214.96241    398.981        0.0551        -0.376      15
   2  -214.98753    391.036        0.0571        -0.252       9
   3   -215.0213     378.72        0.0427        -0.093      10
   4  -215.03982    370.846        0.0371         0.081      10
   5  -215.05128    365.551        0.0303         0.214      10
   6  -215.05543    366.842        0.0193         0.122      11
   7  -215.05679    370.743        0.0154        -0.038      11
   8  -215.05708    370.242        0.0051        -0.016       9

VASP's OSZICAR for CaSn2I6, on the final 6×3×3 k-mesh:
       N       E                     dE             d eps       ncg     rms          rms(c)
DAV:   1    -0.215099671714E+03   -0.21510E+03   -0.22542E+00  4640   0.139E+01    0.342E+00
DAV:   2    -0.215078683173E+03    0.20989E-01   -0.19823E-01  4576   0.350E+00    0.163E+00
DAV:   3    -0.215080015869E+03   -0.13327E-02   -0.76641E-02  4976   0.183E+00    0.825E-01
DAV:   4    -0.215082222649E+03   -0.22068E-02   -0.98463E-03  4000   0.489E-01    0.287E-01
DAV:   5    -0.215082232191E+03   -0.95428E-05   -0.17444E-03  4720   0.234E-01    0.123E-01
DAV:   6    -0.215082107865E+03    0.12433E-03   -0.19116E-04  4464   0.128E-01    0.423E-02
DAV:   7    -0.215081994763E+03    0.11310E-03   -0.71870E-05  4496   0.606E-02    0.210E-02
DAV:   8    -0.215081969443E+03    0.25320E-04   -0.69229E-06  2736   0.194E-02    0.118E-02
DAV:   9    -0.215081916224E+03    0.53220E-04   -0.66289E-06  2656   0.338E-02    0.531E-03
DAV:  10    -0.215081916873E+03   -0.64908E-06   -0.11020E-06  2096   0.226E-02
   1 F= -.21508192E+03 E0= -.21508192E+03  d E =-.905817E-11

CaSnI4, as DFT relaxed it:
C2/m; a 15.997, b 4.480, c 7.828, α 90.0, β 119.1, γ 90.0
Ca 2d 0.000 0.500 0.500
Sn 2a 0.000 0.000 0.000
I 4i 0.872 0.000 0.210
I 4i 0.870 0.500 0.697
Ca has 6 I at 3.13 Å; Sn has 6 I at 3.18–3.19 Å.

The relaxation of CaSnI4 on the coarser k-mesh, printed by the script:
step   energy/eV  volume/Å³  force/(eV/Å)  pressure/GPa  cycles
   1  -140.44842    263.236        0.0309        -0.438      10
   2   -140.4688    257.988         0.032         -0.34      10
   3  -140.49696     248.67        0.0199        -0.143      11
   4  -140.49879    242.122        0.0152         0.086      11
   5  -140.50059    245.022        0.0019        -0.016      10

VASP's OSZICAR for CaSnI4, on the final 6×4×4 k-mesh:
       N       E                     dE             d eps       ncg     rms          rms(c)
DAV:   1    -0.140514673246E+03   -0.14051E+03   -0.13406E+00  6129   0.111E+01    0.264E+00
DAV:   2    -0.140501714407E+03    0.12959E-01   -0.11725E-01  5543   0.241E+00    0.134E+00
DAV:   3    -0.140501717959E+03   -0.35519E-05   -0.32588E-02  6398   0.132E+00    0.705E-01
DAV:   4    -0.140502745569E+03   -0.10276E-02   -0.50477E-03  5627   0.517E-01    0.180E-01
DAV:   5    -0.140502702151E+03    0.43418E-04   -0.50668E-04  6218   0.189E-01    0.739E-02
DAV:   6    -0.140502653451E+03    0.48701E-04   -0.66532E-05  5436   0.951E-02    0.302E-02
DAV:   7    -0.140502593800E+03    0.59651E-04   -0.24891E-05  5510   0.372E-02    0.424E-03
DAV:   8    -0.140502586236E+03    0.75639E-05   -0.24092E-06  3381   0.239E-02    0.277E-03
DAV:   9    -0.140502578710E+03    0.75259E-05   -0.95214E-07  3001   0.146E-02    0.954E-04
DAV:  10    -0.140502578743E+03   -0.32855E-07   -0.32026E-07  2502   0.133E-02
   1 F= -.14050258E+03 E0= -.14050258E+03  d E =-.184378E-22

Ca2SnI6, as DFT relaxed it:
P-31m; a 7.784, b 7.784, c 6.974, α 90.0, β 90.0, γ 120.0
Ca 2d 0.333 0.667 0.500
Sn 1b 0.000 0.000 0.500
I 6k 0.000 0.339 0.756
Ca has 6 I at 3.13 Å; Sn has 6 I at 3.19 Å.

The relaxation of Ca2SnI6 on the coarser k-mesh, printed by the script:
step   energy/eV  volume/Å³  force/(eV/Å)  pressure/GPa  cycles
   1  -206.35234    393.799        0.0246        -0.468      11
   2  -206.38276    385.947        0.0246         -0.37      10
   3  -206.41573    375.953        0.0178        -0.246      12
   4  -206.42892    365.992        0.0101        -0.034      13

VASP's OSZICAR for Ca2SnI6, on the final 4×4×4 k-mesh:
       N       E                     dE             d eps       ncg     rms          rms(c)
DAV:   1    -0.206478170784E+03   -0.20648E+03   -0.23769E+00  2176   0.124E+01    0.348E+00
DAV:   2    -0.206435992532E+03    0.42178E-01   -0.24900E-01  2208   0.370E+00    0.173E+00
DAV:   3    -0.206427078794E+03    0.89137E-02   -0.93684E-02  2268   0.206E+00    0.991E-01
DAV:   4    -0.206428769856E+03   -0.16911E-02   -0.10310E-02  2044   0.694E-01    0.372E-01
DAV:   5    -0.206428739576E+03    0.30280E-04   -0.23794E-03  2216   0.331E-01    0.876E-02
DAV:   6    -0.206428691287E+03    0.48289E-04   -0.33905E-04  2092   0.119E-01    0.445E-02
DAV:   7    -0.206428623495E+03    0.67792E-04   -0.68065E-05  2112   0.694E-02    0.932E-03
DAV:   8    -0.206428603336E+03    0.20160E-04   -0.12724E-05  1728   0.304E-02    0.765E-03
DAV:   9    -0.206428591256E+03    0.12080E-04   -0.22945E-06  1248   0.159E-02    0.372E-03
DAV:  10    -0.206428589056E+03    0.22003E-05   -0.39746E-07  1072   0.128E-02
   1 F= -.20642859E+03 E0= -.20642859E+03  d E =-.753362E-26

Ca3SnI8, as DFT relaxed it:
C2/m; a 14.952, b 8.982, c 8.736, α 90.0, β 123.3, γ 90.0
Ca 2b 0.000 0.500 0.000
Ca 4f 0.250 0.750 0.500
Sn 2a 0.000 0.000 0.000
I 4i 0.251 0.500 0.250
I 8j 0.000 0.254 0.747
I 4i 0.754 0.500 0.254
Ca has 6 I at 3.13–3.14 Å; Sn has 6 I at 3.18 Å.

The relaxation of Ca3SnI8 on the coarser k-mesh, printed by the script:
step   energy/eV  volume/Å³  force/(eV/Å)  pressure/GPa  cycles
   1  -272.20966    530.467        0.0294        -0.428      11
   2  -272.25217    519.882        0.0323        -0.349      11
   3  -272.29464    508.462        0.0288        -0.273      12
   4  -272.32209    497.028        0.0228        -0.147      10
   5  -272.32627     487.28        0.0055         0.054      10
   6   -272.3275    490.443        0.0018        -0.005      10

VASP's OSZICAR for Ca3SnI8, on the final 3×3×4 k-mesh:
       N       E                     dE             d eps       ncg     rms          rms(c)
DAV:   1    -0.272426540733E+03   -0.27243E+03   -0.37032E+00  4400   0.126E+01    0.450E+00
DAV:   2    -0.272346325765E+03    0.80215E-01   -0.35156E-01  4468   0.418E+00    0.206E+00
DAV:   3    -0.272326151330E+03    0.20174E-01   -0.15500E-01  4544   0.226E+00    0.119E+00
DAV:   4    -0.272328303641E+03   -0.21523E-02   -0.16184E-02  3904   0.831E-01    0.541E-01
DAV:   5    -0.272328397508E+03   -0.93867E-04   -0.37662E-03  4472   0.359E-01    0.135E-01
DAV:   6    -0.272328371724E+03    0.25784E-04   -0.51102E-04  3612   0.128E-01    0.437E-02
DAV:   7    -0.272328310684E+03    0.61040E-04   -0.99129E-05  4396   0.755E-02    0.160E-02
DAV:   8    -0.272328278490E+03    0.32194E-04   -0.11674E-05  2292   0.237E-02    0.540E-03
DAV:   9    -0.272328264771E+03    0.13718E-04   -0.42612E-06  2528   0.284E-02    0.300E-03
DAV:  10    -0.272328263230E+03    0.15414E-05   -0.12036E-06  2020   0.168E-02
   1 F= -.27232826E+03 E0= -.27232826E+03  d E =-.108190E-10

Ca5SnI12, as DFT relaxed it:
C2/m; a 7.764, b 13.458, c 14.268, α 90.0, β 100.6, γ 90.0
Ca 2d 0.500 0.000 0.500
Ca 4h 0.000 0.166 0.500
Ca 4g 0.500 0.167 0.000
Sn 2a 0.000 0.000 0.000
I 4i 0.876 0.000 0.626
I 4i 0.704 0.000 0.128
I 8j 0.212 0.169 0.127
I 8j 0.124 0.333 0.374
Ca has 6 I at 3.13 Å; Sn has 6 I at 3.18 Å.

The relaxation of Ca5SnI12 on the coarser k-mesh, printed by the script:
step   energy/eV  volume/Å³  force/(eV/Å)  pressure/GPa  cycles
   1  -403.88903    811.946        0.0268        -0.408      13
   2  -403.94926     795.75        0.0299         -0.34      13
   3  -404.00174    781.158        0.0266        -0.293      12
   4  -404.04259    766.675        0.0223        -0.216      12
   5  -404.06617    750.915        0.0115        -0.077      13
   6  -404.06984    743.009        0.0092         0.019      10
   7  -404.07923    737.829        0.0291         0.093      10
   8  -404.09943    732.055        0.0514         0.167      10
   9  -404.12436    726.219        0.0725         0.245      10
  10  -404.14448     720.79        0.0842         0.329      10
  11  -404.15827    723.387        0.0787         0.297      10
  12  -404.17051      732.7        0.0562         0.106      12
  13  -404.17466    732.669        0.0133             0      11

VASP's OSZICAR for Ca5SnI12, on the final 4×4×2 k-mesh:
       N       E                     dE             d eps       ncg     rms          rms(c)
DAV:   1    -0.404359520654E+03   -0.40436E+03   -0.62951E+00  4584   0.131E+01    0.645E+00
DAV:   2    -0.404224793165E+03    0.13473E+00   -0.68186E-01  5044   0.491E+00    0.250E+00
DAV:   3    -0.404177007808E+03    0.47785E-01   -0.21307E-01  4720   0.205E+00    0.169E+00
DAV:   4    -0.404177026081E+03   -0.18273E-04   -0.31776E-02  5092   0.851E-01    0.550E-01
DAV:   5    -0.404176547770E+03    0.47831E-03   -0.71288E-03  4376   0.317E-01    0.169E-01
DAV:   6    -0.404176564596E+03   -0.16826E-04   -0.17413E-03  4636   0.203E-01    0.138E-01
DAV:   7    -0.404176539517E+03    0.25079E-04   -0.13819E-04  4104   0.573E-02    0.128E-01
DAV:   8    -0.404176410230E+03    0.12929E-03   -0.20208E-04  3792   0.744E-02    0.103E-01
DAV:   9    -0.404176360732E+03    0.49498E-04   -0.11716E-04  4728   0.533E-02    0.964E-02
DAV:  10    -0.404176363195E+03   -0.24629E-05   -0.27674E-05  2960   0.182E-02
   1 F= -.40417636E+03 E0= -.40417636E+03  d E =-.165235E-13
